# A pull to the peak of the stress for S1: Os5Pd3

Its self-consistent runs, the preliminary ones and those for corrections included. Energies and band edges depend on the cutoff and k-points, and different programs and functionals share no zero
| Program | Functional | Cutoff (eV) | Cell | Å³/atom | k-points | Energy (eV) | Pressure (GPa) | Largest force (eV/Å) |
| --- | --- | --- | --- | --- | --- | --- | --- | --- |
| Our DFT code | r2scan+rvv10 | 500 | Os10Pd6 | 14.204 | 24 | −155852.35775 | −0.003 | 0.0011 |
| Our DFT code | r2scan+rvv10 | 500 | Os10Pd6 | 14.204 | 52 | −155852.38741 | −0.039 | 0.0482 |
| Our DFT code | r2scan+rvv10 | 500 | Os10Pd6 | 14.266 | 95 | −155852.34899 | −1.554 | 0.0019 |
| Our DFT code | r2scan+rvv10 | 500 | Os10Pd6 | 14.409 | 95 | −155852.30442 | −4.678 | 0.0003 |
| Our DFT code | r2scan+rvv10 | 500 | Os10Pd6 | 14.409 | 95 | −155852.31688 | −4.280 | 0.0009 |
| Our DFT code | r2scan+rvv10 | 500 | Os10Pd6 | 14.265 | 95 | −155852.33988 | −1.471 | 0.0009 |
| Our DFT code | r2scan+rvv10 | 500 | Os10Pd6 | 14.267 | 95 | −155852.34942 | −1.567 | 0.0019 |
| Our DFT code | r2scan+rvv10 | 500 | Os10Pd6 | 14.449 | 95 | −155851.91248 | −5.085 | 0.0018 |
| Our DFT code | r2scan+rvv10 | 500 | Os10Pd6 | 14.451 | 95 | −155851.91328 | −5.172 | 0.0008 |
| Our DFT code | r2scan+rvv10 | 500 | Os10Pd6 | 14.678 | 95 | −155850.79402 | −8.310 | 0.0015 |
| Our DFT code | r2scan+rvv10 | 500 | Os10Pd6 | 14.671 | 95 | −155850.79429 | −8.178 | 0.0016 |
| Our DFT code | r2scan+rvv10 | 500 | Os10Pd6 | 14.869 | 95 | −155849.37103 | −9.877 | 0.0023 |
| Our DFT code | r2scan+rvv10 | 500 | Os10Pd6 | 14.835 | 95 | −155849.37286 | −9.236 | 0.0020 |
| Our DFT code | r2scan+rvv10 | 500 | Os10Pd6 | 14.977 | 95 | −155848.00754 | −9.455 | 0.0121 |
| Our DFT code | r2scan+rvv10 | 500 | Os10Pd6 | 14.883 | 95 | −155848.01812 | −7.745 | 0.0064 |
| Our DFT code | r2scan+rvv10 | 500 | Os10Pd6 | 14.870 | 95 | −155848.01827 | −7.500 | 0.0013 |
| Our DFT code | r2scan+rvv10 | 500 | Os10Pd6 | 14.756 | 95 | −155850.09906 | −8.838 | 0.0095 |
| Our DFT code | r2scan+rvv10 | 500 | Os10Pd6 | 14.856 | 95 | −155848.65870 | −8.454 | 0.0097 |
| Our DFT code | r2scan+rvv10 | 500 | Os10Pd6 | 14.872 | 95 | −155848.65906 | −8.736 | 0.0020 |
| Our DFT code | r2scan+rvv10 | 500 | Os10Pd6 | 14.854 | 95 | −155849.01081 | −9.008 | 0.0042 |
